# A search for the first reaction for F1-1: Na3Hg2HN6O19

Its self-consistent runs, the preliminary ones and those for corrections included. Energies and band edges depend on the cutoff and k-points, and different programs and functionals share no zero
| Program | Functional | Cutoff (eV) | Cell | Å³/atom | k-points | Energy (eV) | Pressure (GPa) | Largest force (eV/Å) |
| --- | --- | --- | --- | --- | --- | --- | --- | --- |
| VASP | r2scan+rvv10 (spin) | 500 | Hg8N16O48 | 12.807 | 5 | −836.30479 |  | 0.3047 |
| VASP | r2scan+rvv10 | 600 | Hg8N16O48 | 12.171 | 3 | −836.84717 | −0.007 | 0.0285 |
| VASP | r2scan+rvv10 | 600 | Hg8N16O48 | 12.171 | 12 | −836.84722 | −0.130 | 0.0300 |
| VASP | r2scan+rvv10 (spin) | 500 | Na2N2O6 | 12.126 | 10 | −69.59140 |  | 0.1791 |
| VASP | r2scan+rvv10 | 600 | Na2N2O6 | 11.753 | 5 | −69.64188 | 0.066 | 0.0076 |
| VASP | r2scan+rvv10 | 600 | Na2N2O6 | 11.753 | 28 | −69.64215 | −0.051 | 0.0074 |
| VASP | r2scan+rvv10 (spin) | 500 | Hg4H4N4O16 | 12.460 | 8 | −351.86076 |  | 0.2317 |
| VASP | r2scan+rvv10 | 600 | Hg4H4N4O16 | 11.598 | 6 | −352.13452 | 0.015 | 0.0344 |
| VASP | r2scan+rvv10 | 600 | Hg4H4N4O16 | 11.598 | 26 | −352.13470 | −0.122 | 0.0335 |
| VASP | r2scan+rvv10 (spin) | 500 | Hg1Au8 | 18.165 | 8 | −443.53119 |  | 0.0740 |
| VASP | r2scan+rvv10 | 600 | Hg1Au8 | 17.655 | 9 | −443.74083 | 0.035 | 0.0020 |
| VASP | r2scan+rvv10 (spin) | 500 | Hg1Au8 | 17.655 | 26 | −443.88779 |  | 0.0308 |
| VASP | r2scan+rvv10 | 500 | Hg1Au8 | 17.655 | 26 | −443.88779 |  | 0.0317 |
| VASP | r2scan+rvv10 | 600 | Hg1Au8 | 17.655 | 42 | −444.01259 | −0.119 | 0.0255 |
| VASP | r2scan+rvv10 (spin) | 500 | Hg2Au4O8 | 13.306 | 6 | −345.71772 |  | 0.0881 |
| VASP | r2scan+rvv10 | 600 | Hg2Au4O8 | 13.019 | 5 | −345.77420 | 0.012 | 0.0092 |
| VASP | r2scan+rvv10 | 600 | Hg2Au4O8 | 13.019 | 21 | −345.78351 | 0.008 | 0.0069 |
| VASP | r2scan+rvv10 (spin) | 500 | H14Au2N8O30 | 10.260 | 6 | −423.10315 |  | 0.2454 |
| VASP | r2scan+rvv10 | 600 | H14Au2N8O30 | 9.923 | 4 | −423.33999 | −0.021 | 0.0315 |
| VASP | r2scan+rvv10 | 600 | H14Au2N8O30 | 9.923 | 17 | −423.34047 | −0.232 | 0.0307 |
| VASP | r2scan+rvv10 (spin) | 500 | Au7Hg1 | 18.172 | 4 | −394.19088 |  | 0.0000 |
| VASP | r2scan+rvv10 | 600 | Au7Hg1 | 17.772 | 8 | −394.49786 | 0.027 | 0.0000 |
| VASP | r2scan+rvv10 (spin) | 500 | Au7Hg1 | 17.772 | 16 | −394.61424 |  | 0.0000 |
| VASP | r2scan+rvv10 | 500 | Au7Hg1 | 17.772 | 16 | −394.61423 |  | 0.0000 |
| VASP | r2scan+rvv10 | 600 | Au7Hg1 | 17.772 | 20 | −394.65075 | −0.726 | 0.0000 |
| VASP | r2scan+rvv10 (spin) | 500 | Na2Au2N8O24 | 13.881 | 8 | −332.40060 |  | 0.2813 |
| VASP | r2scan+rvv10 | 600 | Na2Au2N8O24 | 12.430 | 5 | −332.90760 | −0.017 | 0.0317 |
| VASP | r2scan+rvv10 | 600 | Na2Au2N8O24 | 12.440 | 5 | −332.90769 | −0.018 | 0.0085 |
| VASP | r2scan+rvv10 | 600 | Na2Au2N8O24 | 12.440 | 18 | −332.90742 | −0.192 | 0.0076 |
